# Self-consistent phonons for S2033: Si3SnGeO9

Its self-consistent runs, the preliminary ones and those for corrections included. Energies and band edges depend on the cutoff and k-points, and different programs and functionals share no zero. A gap that is reported also takes in k-points off these meshes
| Program | Functional | Cutoff (eV) | Cell | Å³/atom | k-points | Energy (eV) | Band edges on its mesh (eV) | Pressure (GPa) | Largest force (eV/Å) |
| --- | --- | --- | --- | --- | --- | --- | --- | --- | --- |
| Our DFT code | r2scan+rvv10 | 500 | Sn1Ge1Si3O9 | 11.559 | 24 | −17380.07083 | 6.2963 10.2393 | −0.428 | 0.0694 |
| Our DFT code | r2scan+rvv10 | 500 | Sn1Ge1Si3O9 | 11.545 | 24 | −17380.07211 | 6.3253 10.2795 | 0.002 | 0.0047 |
| Our DFT code | r2scan+rvv10 | 500 | Sn1Ge1Si3O9 | 11.545 | 84 | −17380.07209 | 6.3276 10.1551 | 0.002 | 0.0047 |
| Our DFT code | r2scan+rvv10 | 500 | Sn1Ge1Si3O9 | 11.545 | 16 | −17380.07209 | 6.2944 10.1701 | 0.001 | 0.0047 |
| Our DFT code | r2scan+rvv10 | 500 | Sn2Ge2Si6O18 | 11.627 | 8 | −34758.00642 | 6.5022 10.3079 | 1.306 | 4.8223 |
| Our DFT code | r2scan+rvv10 | 500 | Sn2Ge2Si6O18 | 11.627 | 8 | −34758.50460 | 6.4440 10.0754 | 0.350 | 3.2165 |
| Our DFT code | r2scan+rvv10 | 500 | Sn2Ge2Si6O18 | 11.627 | 8 | −34758.68998 | 6.3314 10.0753 | 0.492 | 3.7828 |
| Our DFT code | r2scan+rvv10 | 500 | Sn2Ge2Si6O18 | 11.627 | 8 | −34758.51078 | 6.2183 10.0800 | 0.132 | 3.9789 |
| Our DFT code | r2scan+rvv10 | 500 | Sn2Ge2Si6O18 | 11.627 | 8 | −34758.34118 | 6.5105 10.2049 | 2.141 | 3.7318 |
| Our DFT code | r2scan+rvv10 | 500 | Sn2Ge2Si6O18 | 11.627 | 8 | −34758.71849 | 6.2622 9.9986 | 0.333 | 2.9023 |
| Our DFT code | r2scan+rvv10 | 500 | Sn2Ge2Si6O18 | 11.627 | 8 | −34758.44226 | 6.5023 9.9548 | −1.792 | 3.5513 |
| Our DFT code | r2scan+rvv10 | 500 | Sn2Ge2Si6O18 | 11.627 | 8 | −34758.54128 | 5.9996 9.7649 | 1.067 | 3.8545 |
| Our DFT code | r2scan+rvv10 | 500 | Sn2Ge2Si6O18 | 11.627 | 8 | −34758.48466 | 6.4079 10.0811 | −2.829 | 3.3277 |
| Our DFT code | r2scan+rvv10 | 500 | Sn2Ge2Si6O18 | 11.627 | 8 | −34758.23607 | 6.3104 10.0972 | −3.039 | 3.6813 |
| Our DFT code | r2scan+rvv10 | 500 | Sn2Ge2Si6O18 | 11.627 | 8 | −34758.36473 | 6.3113 10.1547 | −1.430 | 4.7016 |
| Our DFT code | r2scan+rvv10 | 500 | Sn2Ge2Si6O18 | 11.627 | 8 | −34758.16260 | 6.2705 9.9796 | 1.484 | 5.4770 |
| Our DFT code | r2scan+rvv10 | 500 | Sn2Ge2Si6O18 | 11.627 | 8 | −34758.86928 | 6.2546 9.9585 | −1.922 | 3.0089 |
| Our DFT code | r2scan+rvv10 | 500 | Sn2Ge2Si6O18 | 11.627 | 8 | −34758.29523 | 6.2438 10.0314 | −0.461 | 5.6682 |
